# Charges and bonding: Pd2SCl6, polymorph S4

Calculated with VASP (r²SCAN+rVV10, r²SCAN and HSE06).

The nominal charges in Pd2SCl6 are Pd +4, S -2 and Cl -1.

Charges and bonding of Pd2SCl6 in polymorph S4
Structure: S4 (P-1), 18 atoms
Method: Bader basins of the density in r²SCAN with rVV10, by critic2

Bader charges (e) and basin volumes (Å³), as each element's mean (± is the change with lighter settings and to HSE06, and at least 0.01)
Pd: +0.65 ± 0.01, nominal charge +4, volume 18.6, sites from +0.61 to +0.71
S: +0.56 ± 0.02, nominal charge -2, volume 18.1
Cl: -0.31 ± 0.01, nominal charge -1, volume 27.9, sites from -0.45 to -0.15
Nominal charges are assumed with the formula, for every polymorph alike, and need not be this structure's oxidation states

Hirshfeld charges (e), as each element's mean
Pd +0.33, S +0.16, Cl -0.14

Least density on the line between neighbours (e/Å³), as a mean, with their mean distance and the ELF there
S–Cl: 1.07 at 2.03 Å, ELF 0.79
Pd–S: 0.86 at 2.19 Å, ELF 0.43
Pd–Cl: 0.58 at 2.33 Å, ELF 0.26

Range of the smooth density's electrostatic energy at the nuclei, among each element's sites (eV; not core levels: no exchange, correlation or one-centre terms)
Pd 0.42, S 0.00, Cl 1.87

Wall time and hardware
Rough PBE steps, only to start the orbitals (for the charges), in VASP at 600 eV, 18 atoms of S4 (P-1), 26 k-points, 101 bands: 147 s on 16 CPU cores (AMD EPYC)
r²SCAN+rVV10, self-consistent (for the charges), in VASP at 600 eV, 18 atoms of S4 (P-1), 26 k-points, 101 bands: 239 s on 16 CPU cores (AMD EPYC)
r²SCAN+rVV10, ELF of converged orbitals (for the charges), in VASP at 600 eV, 18 atoms of S4 (P-1), 26 k-points, 104 bands: 9 s on 16 CPU cores (AMD EPYC)
Rough PBE steps, only to start the orbitals (for the charges' error bars), in VASP at 500 eV, 18 atoms of S4 (P-1), 4 k-points, 101 bands: 19 s on 16 CPU cores (Intel(R) Xeon(R) Processor)
r²SCAN, self-consistent (for the charges' error bars), in VASP at 500 eV, 18 atoms of S4 (P-1), 4 k-points, 101 bands: 30 s on 16 CPU cores (Intel(R) Xeon(R) Processor)
HSE06, self-consistent from converged r²SCAN orbitals (for the charges' error bars), in VASP at 500 eV, 18 atoms of S4 (P-1), 4 k-points, 96 bands: 202 s on 16 CPU cores (Intel(R) Xeon(R) Processor)
Bader basins in critic2, 18 atoms of S4 (P-1), grid 96×108×160: 5.0 s with 16 CPU threads (AMD EPYC)
Hirshfeld charges in critic2, 18 atoms of S4 (P-1), grid 96×108×160: 7.0 s with 16 CPU threads (AMD EPYC)
